# Phonons of GaCl3 in DFT: Ga3CoCl6

Calculated with VASP (r²SCAN+rVV10) and phonopy.

## The displacements

| Run | Atom | Displacement (Å) | Energy above the undisplaced cell (meV) | Restoring force over displacement (eV/Å²) | Electronic steps |
| --- | --- | --- | --- | --- | --- |
| 1 | Cl 1 | 0.0093 0.0000 0.0177 | 2.65 | 10.186 | 18 |
| 2 | Cl 1 | −0.0124 −0.0157 0.0000 | 1.33 | 7.815 | 20 |
| 3 | Cl 1 | 0.0124 −0.0157 −0.0000 | 0.67 | 2.821 | 18 |
| 4 | Cl 17 | 0.0093 0.0000 0.0177 | 0.29 | 1.512 | 21 |
| 5 | Cl 17 | −0.0124 −0.0157 0.0000 | 0.28 | 1.510 | 14 |
| 6 | Cl 17 | 0.0124 −0.0157 −0.0000 | 3.10 | 12.752 | 19 |
| 7 | Cl 33 | 0.0093 0.0000 0.0177 | 1.03 | 6.688 | 23 |
| 8 | Cl 33 | −0.0124 −0.0157 0.0000 | 1.37 | 7.669 | 18 |
| 9 | Cl 33 | 0.0124 −0.0157 −0.0000 | 0.92 | 5.042 | 19 |
| 10 | Ga 49 | 0.0093 0.0000 0.0177 | 2.91 | 13.741 | 22 |
| 11 | Ga 49 | −0.0124 −0.0157 0.0000 | 2.73 | 12.367 | 24 |
| 12 | Ga 49 | 0.0124 −0.0157 −0.0000 | 3.34 | 17.661 | 31 |
| 13 | Cl 1 | −0.0093 0.0000 −0.0177 | 1.64 | 10.756 | 23 |
| 14 | Cl 1 | 0.0124 0.0157 −0.0000 | 1.85 | 7.577 | 20 |
| 15 | Cl 1 | −0.0124 0.0157 0.0000 | 0.42 | 2.904 | 15 |
| 16 | Cl 17 | −0.0093 0.0000 −0.0177 | 0.46 | 1.568 | 23 |
| 17 | Cl 17 | 0.0124 0.0157 −0.0000 | 0.23 | 1.466 | 22 |
| 18 | Cl 17 | −0.0124 0.0157 0.0000 | 2.31 | 13.653 | 27 |
| 19 | Cl 33 | −0.0093 0.0000 −0.0177 | 1.68 | 6.326 | 18 |
| 20 | Cl 33 | 0.0124 0.0157 −0.0000 | 1.70 | 7.270 | 21 |
| 21 | Cl 33 | −0.0124 0.0157 0.0000 | 1.19 | 4.866 | 20 |
| 22 | Ga 49 | −0.0093 0.0000 −0.0177 | 3.07 | 14.908 | 40 |
| 23 | Ga 49 | 0.0124 0.0157 −0.0000 | 2.58 | 12.092 | 47 |
| 24 | Ga 49 | −0.0124 0.0157 0.0000 | 3.81 | 16.791 | 20 |

## The run that the report quotes

```
DAV:  25    -0.536749984393E+03    0.68471E-03   -0.15292E-04   976   0.339E-02    0.243E-01
DAV:  26    -0.536749744693E+03    0.23970E-03   -0.23825E-05   976   0.261E-02    0.132E-01
DAV:  27    -0.536749727876E+03    0.16817E-04   -0.27470E-05   944   0.335E-02    0.931E-02
DAV:  28    -0.536749681802E+03    0.46074E-04   -0.72656E-06   616   0.106E-02    0.539E-02
DAV:  29    -0.536749611558E+03    0.70244E-04   -0.16261E-06   440   0.104E-02    0.185E-02
DAV:  30    -0.536749578341E+03    0.33217E-04   -0.35713E-06   440   0.758E-03    0.168E-02
DAV:  31    -0.536749577967E+03    0.37476E-06   -0.11585E-06   440   0.664E-03
   1 F= -.53674958E+03 E0= -.53674958E+03  d E =-.656171E-23
```

```
  FREE ENERGIE OF THE ION-ELECTRON SYSTEM (eV)
  ---------------------------------------------------
  free  energy   TOTEN  =      -536.74957797 eV

  energy  without entropy=     -536.74957797  energy(sigma->0) =     -536.74957797
 POSITION                                       TOTAL-FORCE (eV/Angst)
 -----------------------------------------------------------------------------------
      8.77869    -14.34020      6.95625        -0.010864     -0.005384     -0.024519
      0.50111     -9.12197      6.96587        -0.012787     -0.008741     -0.025083
      0.50111    -14.34020      6.96587        -0.011764     -0.007481     -0.024263
      8.77869     -9.12197      6.95625        -0.030514     -0.078860     -0.098134
      3.06948     -1.29464      7.73301         0.011992     -0.006742      0.023404
      3.06948     -6.51286      7.73301         0.011598     -0.008016      0.025079
      3.06948    -11.73109      7.73301         0.012213     -0.008964      0.025406
      3.06948    -16.94931      7.73301         0.012972     -0.008069      0.024461
     -3.63911    -11.75093      2.83979         0.009646      0.007991      0.025007
      4.63847     -6.53270      2.83018         0.011135      0.010875      0.025774
      4.63847    -11.75093      2.83018         0.008434      0.003349      0.022525
     -3.63911     -6.53270      2.83979         0.013060      0.008883      0.025249
      2.07011     -3.92359      2.06304        -0.012148      0.009340     -0.022589
      2.07011     -9.14181      2.06304        -0.012318      0.009151     -0.025085
      2.07011    -14.36004      2.06304        -0.012301      0.008602     -0.025348
      2.07011    -19.57826      2.06304        -0.009709      0.007664     -0.024503
      1.31407     -1.32867      4.43881         0.153904     -0.146998     -0.104973
      1.31407     -6.54690      4.43881        -0.013365      0.020747      0.010977
      1.31407    -11.76512      4.43881        -0.014105      0.020019      0.010713
      1.31407    -16.98335      4.43881        -0.012713      0.021672      0.010504
     -2.88307    -14.37424      0.46402         0.012491      0.019136     -0.009750
      5.39451     -9.15601      0.45441         0.014251      0.020320     -0.012041
      5.39451    -14.37424      0.45441         0.013445      0.020043     -0.011056
     -2.88307     -9.15601      0.46402         0.012181      0.019454     -0.010032
      3.82551     -3.88955      5.35724         0.010374     -0.016620     -0.008379
      3.82551     -9.10778      5.35724         0.007874     -0.019792     -0.007895
      3.82551    -14.32600      5.35724         0.014266     -0.020576     -0.011062
      3.82551    -19.54423      5.35724         0.010631     -0.021000     -0.010775
      8.02266    -11.71689      9.33202        -0.012812     -0.019543      0.010291
     -0.25492     -6.49866      9.34164        -0.011933     -0.019444      0.010089
     -0.25492    -11.71689      9.34164        -0.013364     -0.020146      0.011426
      8.02266     -6.49866      9.33202        -0.012883     -0.018724      0.010094
     -1.20558     -4.06175      3.78340         0.001090     -0.010380      0.020965
     -1.20558     -9.27998      3.78340        -0.002565     -0.011746      0.021690
     -1.20558    -14.49820      3.78340        -0.002218     -0.010170      0.021200
      7.07200     -9.27998      3.77379         0.023309     -0.058837      0.069778
     -0.36342    -11.88909      1.11943         0.000713     -0.011203     -0.021937
     -0.36342    -17.10731      1.11943         0.003463     -0.012161     -0.022694
     -0.36342     -1.45264      1.11943         0.001088     -0.010180     -0.021556
     -0.36342     -6.67086      1.11943         0.000500     -0.010409     -0.021173
     -1.93241    -11.59292      6.02226        -0.000764      0.011219     -0.022456
      6.34516     -6.37470      6.01265         0.000329      0.013734     -0.023628
      6.34516    -11.59292      6.01265         0.018761      0.005367     -0.019857
      6.34516    -16.81115      6.01265         0.002739      0.012112     -0.021974
      5.50300    -14.20204      8.67662        -0.001411      0.011252      0.022112
      5.50300    -19.42026      8.67662         0.001120      0.010533      0.021535
      5.50300     -3.76559      8.67662        -0.001507      0.012022      0.022301
      5.50300     -8.98381      8.67662        -0.001706      0.012811      0.022624
      8.26510    -10.45638      5.39007        -0.209676      0.266336      0.139243
     -0.02491     -5.22248      5.39970         0.011592     -0.007589     -0.008357
     -0.02491    -10.44071      5.39970         0.014333     -0.010816     -0.010712
     -0.02491    -15.65893      5.39970         0.013595     -0.005982     -0.006857
      3.59550     -2.61337      9.29918        -0.020972     -0.007082      0.016007
      3.59550     -7.83160      9.29918        -0.000973     -0.021726      0.004181
      3.59550    -13.04982      9.29918        -0.020348     -0.002543      0.012110
      3.59550    -18.26805      9.29918        -0.008289     -0.020961      0.008149
      5.16450     -5.21397      4.39635        -0.007830     -0.006321      0.004832
      5.16450    -10.43219      4.39635         0.024824      0.031365      0.005567
      5.16450    -15.65042      4.39635        -0.018874      0.001526      0.007721
     -3.11308    -10.43219      4.40597        -0.003660      0.012361      0.011279
      1.54409     -2.60485      0.49686         0.003690      0.020289     -0.011682
      1.54409     -7.82308      0.49686         0.022003      0.000380     -0.015218
      1.54409    -13.04130      0.49686         0.004433      0.019755     -0.005205
      1.54409    -18.25953      0.49686         0.016327      0.004898     -0.013502
 -----------------------------------------------------------------------------------
    total drift:                               -0.003554      0.001114      0.002809
```

## Frequencies at the wave vectors that the supercell holds, in THz

(0.250, 0.500, 0.500): 0.97 0.97 1.12 1.12 1.31 1.31 1.44 1.44 1.73 1.73 2.04 2.04 2.15 2.15 2.81 2.81 2.87 2.87 3.22 3.22 3.53 3.53 3.60 3.60 3.84 3.84 3.97 3.97 4.66 4.66 4.90 4.90 7.14 7.14 8.32 8.32 9.27 9.27 9.56 9.56 11.54 11.54 11.99 11.99 13.64 13.64 13.78 13.78

(0.500, 0.000, 0.000): 1.14 1.14 1.25 1.25 1.49 1.49 1.59 1.59 1.71 1.71 1.77 1.77 1.94 1.94 2.57 2.57 3.10 3.10 3.22 3.22 3.45 3.45 3.52 3.52 3.64 3.64 3.96 3.96 4.79 4.79 4.87 4.87 7.17 7.17 8.06 8.06 9.33 9.33 9.56 9.56 11.47 11.47 12.00 12.00 13.63 13.63 13.85 13.85

Further known sources of error: the form of the fit or interpolation; the mesh of k-points or wave vectors.
